# Electron–phonon coupling and superconductivity: Fr5Hg, polymorph S6

The DFT runs are in VASP (r²SCAN+rVV10).

Fr5Hg is treated as an alloy, with no charges.

Electron–phonon coupling of polymorph S6, by frozen phonons at Γ alone, in the cell of 24 atoms (r²SCAN+rVV10, on the modes of the learned potential PET-MAD, with each group's stiffness from DFT; 3 patterns of signs; Gaussians of 0.15 eV in the average over the Fermi surface)
Structure: S22 (P1), 24 atoms
| Quantity | Value | Error bar |
| --- | --- | --- |
| Coupling λ | 0.10 | ±0.02 |
| Logarithmic mean phonon (K) | 38 | not estimated |
| Sommerfeld coefficient, with the factor 1 + λ (mJ/(K² mol of atoms)) | 2.41 | ±0.17 |

Superconducting temperature by Allen and Dynes's formula (K)
| Coulomb repulsion μ*, a setting | At λ = 0.10 | At λ = 0.09 | At λ = 0.12 |
| --- | --- | --- | --- |
| 0 | under 0.01 | under 0.01 | under 0.01 |
| 0.1 | under 0.01 | under 0.01 | under 0.01 |
| 0.13 | under 0.01 | under 0.01 | under 0.01 |
| 0.16 | under 0.01 | under 0.01 | under 0.01 |

By group of phonons
| Frequency (THz) | Modes | Part of λ | DFT's stiffness over PET-MAD's |
| --- | --- | --- | --- |
| 0.5 | 9 | 0.030 ± 0.003 | 2.09 |
| 0.6 | 8 | 0.017 ± 0.002 | 1.38 |
| 0.9 | 10 | 0.018 ± 0.002 | 1.15 |
| 1.2 | 13 | 0.021 ± 0.003 | 1.02 |
| 1.3 | 9 | 0.015 ± 0.003 | 0.59 |

Against the smearing. λ and the Sommerfeld coefficient take the density of states at 0.1 eV, 0.927 per eV and atom, the narrowest width that agrees within a tenth with the 0.985 of the carriers' calculation, which interpolates the bands and smears them as at 300 K. Their difference is taken as its error, which that choice keeps under a tenth.
| Gaussians' width (eV) | States per eV and atom at the Fermi level | λ in 24 atoms, at a fixed density of states |
| --- | --- | --- |
| 0.05 | 0.8849 | 0.107 |
| 0.1 | 0.9267 | 0.099 |
| 0.15 | 0.9322 | 0.101 |
| 0.2 | 0.9276 | 0.106 |
| 0.3 | 0.9109 | 0.114 |

Sources of the error bar on λ
| Sampling | Difference from the smaller cell, its sampling included | Gaussians' width in the average | In the density of states | In quadrature |
| --- | --- | --- | --- | --- |
| 0.006 | not tested | 0.013 | 0.006 | 0.016 |

Limits
The supercell is the primitive cell, so only the phonons at Γ are sampled, and no acoustic ones. No bar covers that, and it may be the largest error.
The Coulomb repulsion μ* wasn't calculated, so the temperature is given for several settings, and always with the same mean phonon.
Every mode takes its group's mean correction to the stiffness, though the coupling itself softens the modes that couple most. Using the mean therefore tends to underestimate λ, which no bar covers.
The theory is isotropic and harmonic. Spin polarisation, spin fluctuations and spin–orbit coupling are left out, and no bar covers those or the functional's error.
Relaxed in PET-MAD the atoms moved by up to 0.58 Å, so its curvatures were taken at DFT's positions.
Modes that are imaginary or under 0.25 THz in PET-MAD, which need not be so in DFT, are left out: 20 of the supercell's 69.

Wall time and hardware
Phonons by finite displacements in PET-MAD, supercells of 24 atoms: 34 s of wall time on 16 virtual x86-64 CPUs (AMD EPYC), loading included
VASP, r²SCAN+rVV10, 24 atoms on 50 wave vectors: 4425 s of wall time on 60 virtual x86-64 CPUs
VASP, r²SCAN+rVV10, displaced supercell of 24 atoms on 8 wave vectors: a median of 568 s of wall time each over 30 runs, on 60 virtual x86-64 CPUs
